# Searches of neighbouring compositions: GeRh8Au3

DFT here is VASP in r²SCAN+rVV10. “The potential” is a learned interatomic potential.

GeRh7Au2, as DFT relaxed it:
Aea2; a 5.433, b 5.433, c 39.060, α 90.0, β 90.0, γ 90.0
Ge 4a 0.000 0.500 0.644
Ge 4a 0.000 0.500 0.748
Rh 4a 0.000 0.000 0.552
Rh 4a 0.000 0.000 0.649
Rh 4a 0.000 0.000 0.744
Rh 4a 0.000 0.000 0.957
Rh 8b 0.750 0.750 0.504
Rh 8b 0.749 0.751 0.600
Rh 8b 0.817 0.683 0.696
Rh 8b 0.751 0.749 0.791
Rh 4a 0.000 0.500 0.551
Rh 4a 0.000 0.500 0.957
Au 4a 0.000 0.000 0.845
Au 8b 0.750 0.750 0.903
Au 4a 0.000 0.500 0.845
Ge has 10 neighbours at 2.47–2.72 Å; Rh has 11 or 12 neighbours at 2.47–2.86 Å; Au has 12 neighbours at 2.72–2.98 Å.

The relaxation of GeRh7Au2 on the coarser k-mesh, printed by the script:
step    energy/eV  volume/Å³  force/(eV/Å)  pressure/GPa  cycles
   1  -1093.94344    575.735        0.3783         0.029      58
   2  -1093.94358    575.735        0.3737         0.083      31
   3   -1094.0154    576.777        0.0385         0.053      23
   4  -1094.28202    576.777        0.1877        -0.076      64
   5  -1094.29673    576.457         0.019         0.075      22

VASP's OSZICAR for GeRh7Au2, on the final 6×6×2 k-mesh:
DAV:  35    -0.109491066812E+04   -0.16656E+00   -0.48459E-01 36690   0.344E+00    0.358E+01
DAV:  36    -0.109492910260E+04   -0.18434E-01   -0.94519E-02 37360   0.106E+00    0.351E+01
DAV:  37    -0.109491663200E+04    0.12471E-01   -0.10058E-02 34320   0.573E-01    0.350E+01
DAV:  38    -0.109487896483E+04    0.37667E-01   -0.16185E-02 36000   0.551E-01    0.357E+01
DAV:  39    -0.109489037293E+04   -0.11408E-01   -0.39831E-02 35970   0.956E-01    0.344E+01
DAV:  40    -0.109478510430E+04    0.10527E+00   -0.43969E-02 38580   0.903E-01    0.324E+01
DAV:  41    -0.109479217141E+04   -0.70671E-02   -0.42173E-02 34770   0.941E-01    0.296E+01
DAV:  42    -0.109457994466E+04    0.21223E+00   -0.85298E-02 36160   0.107E+00    0.272E+01
DAV:  43    -0.109446353143E+04    0.11641E+00   -0.12614E-01 36380   0.113E+00    0.232E+01
DAV:  44    -0.109447432928E+04   -0.10798E-01   -0.31203E-02 35840   0.713E-01    0.220E+01
DAV:  45    -0.109448118969E+04   -0.68604E-02   -0.34923E-03 41040   0.252E-01    0.221E+01
DAV:  46    -0.109448615949E+04   -0.49698E-02   -0.18557E-03 35110   0.189E-01    0.216E+01
DAV:  47    -0.109478992722E+04   -0.30377E+00   -0.20864E+00 37590   0.522E+00    0.127E+01
DAV:  48    -0.109463231376E+04    0.15761E+00   -0.14617E-01 35470   0.168E+00    0.122E+01
DAV:  49    -0.109461963283E+04    0.12681E-01   -0.16444E-02 40070   0.583E-01    0.123E+01
DAV:  50    -0.109450667216E+04    0.11296E+00   -0.44465E-02 38440   0.871E-01    0.118E+01
DAV:  51    -0.109451689830E+04   -0.10226E-01   -0.88732E-03 36710   0.394E-01    0.117E+01
DAV:  52    -0.109469120684E+04   -0.17431E+00   -0.17423E+00 38130   0.580E+00    0.131E+01
DAV:  53    -0.109486393748E+04   -0.17273E+00   -0.49620E-01 35760   0.219E+00    0.138E+01
DAV:  54    -0.109512381987E+04   -0.25988E+00   -0.13454E-01 39890   0.168E+00    0.145E+01
DAV:  55    -0.109520644071E+04   -0.82621E-01   -0.49849E-02 39380   0.798E-01    0.153E+01
DAV:  56    -0.109506734901E+04    0.13909E+00   -0.16971E-02 37430   0.668E-01    0.145E+01
DAV:  57    -0.109443323260E+04    0.63412E+00   -0.19171E+00 36460   0.712E+00    0.142E+01
DAV:  58    -0.109443190692E+04    0.13257E-02   -0.48462E-01 37680   0.340E+00    0.141E+01
DAV:  59    -0.109446173268E+04   -0.29826E-01   -0.21564E-01 37700   0.247E+00    0.159E+01
DAV:  60    -0.109444366987E+04    0.18063E-01   -0.82274E-02 34740   0.171E+00    0.172E+01
DAV:  61    -0.109445264286E+04   -0.89730E-02   -0.36034E-02 41260   0.909E-01    0.189E+01
DAV:  62    -0.109443565777E+04    0.16985E-01   -0.45510E-02 37140   0.135E+00    0.190E+01
DAV:  63    -0.109443342743E+04    0.22303E-02   -0.35837E-02 36470   0.104E+00    0.193E+01
DAV:  64    -0.109444690236E+04   -0.13475E-01   -0.19944E-02 39290   0.751E-01    0.195E+01
DAV:  65    -0.109444837631E+04   -0.14739E-02   -0.42727E-03 40190   0.318E-01    0.195E+01
DAV:  66    -0.109444751808E+04    0.85822E-03   -0.46602E-04 36450   0.110E-01    0.195E+01
DAV:  67    -0.109444887507E+04   -0.13570E-02   -0.31104E-02 37690   0.100E+00    0.200E+01
DAV:  68    -0.109444203824E+04    0.68368E-02   -0.12741E-02 33850   0.674E-01    0.202E+01
DAV:  69    -0.109443823227E+04    0.38060E-02   -0.12396E-02 36910   0.846E-01    0.201E+01
DAV:  70    -0.109443814320E+04    0.89076E-04   -0.29782E-02 36130   0.143E+00    0.206E+01
DAV:  71    -0.109442934743E+04    0.87958E-02   -0.14780E-02 35960   0.722E-01    0.206E+01
DAV:  72    -0.109443514266E+04   -0.57952E-02   -0.48630E-03 36970   0.485E-01    0.203E+01
DAV:  73    -0.109443384727E+04    0.12954E-02   -0.22975E-03 36920   0.296E-01    0.202E+01
DAV:  74    -0.109443408760E+04   -0.24033E-03   -0.48495E-04 37100   0.109E-01    0.203E+01
DAV:  75    -0.109443382285E+04    0.26475E-03   -0.80545E-05 25210   0.530E-02    0.202E+01
DAV:  76    -0.109443305866E+04    0.76419E-03   -0.19798E-04 29520   0.775E-02    0.201E+01
DAV:  77    -0.109443529477E+04   -0.22361E-02   -0.50238E-02 34690   0.120E+00    0.198E+01
DAV:  78    -0.109442741987E+04    0.78749E-02   -0.78926E-03 40740   0.495E-01    0.187E+01
DAV:  79    -0.109441532151E+04    0.12098E-01   -0.20333E-02 35680   0.948E-01    0.179E+01
DAV:  80    -0.109440915055E+04    0.61710E-02   -0.11020E-02 39740   0.476E-01    0.159E+01
DAV:  81    -0.109440559296E+04    0.35576E-02   -0.53280E-03 40970   0.379E-01    0.140E+01
DAV:  82    -0.109440884174E+04   -0.32488E-02   -0.13262E-02 36630   0.955E-01    0.119E+01
DAV:  83    -0.109440392414E+04    0.49176E-02   -0.17683E-02 36360   0.849E-01    0.112E+01
DAV:  84    -0.109440639291E+04   -0.24688E-02   -0.60520E-03 37440   0.559E-01    0.106E+01
DAV:  85    -0.109440165618E+04    0.47367E-02   -0.13921E-02 36310   0.795E-01    0.864E+00
DAV:  86    -0.109439545436E+04    0.62018E-02   -0.12921E-02 28590   0.748E-01    0.714E+00
DAV:  87    -0.109439234885E+04    0.31055E-02   -0.69046E-02 37530   0.105E+00    0.891E-01
DAV:  88    -0.109439053545E+04    0.18134E-02   -0.11177E-02 37360   0.728E-01    0.331E-01
DAV:  89    -0.109439075199E+04   -0.21653E-03   -0.20340E-03 40830   0.205E-01    0.277E-01
DAV:  90    -0.109439077387E+04   -0.21886E-04   -0.39567E-04 35270   0.992E-02    0.191E-01
DAV:  91    -0.109439073019E+04    0.43681E-04   -0.12460E-04 30540   0.583E-02    0.103E-01
DAV:  92    -0.109439071472E+04    0.15474E-04   -0.40352E-05 16310   0.378E-02    0.596E-02
DAV:  93    -0.109439070782E+04    0.69001E-05   -0.26392E-05 13410   0.322E-02
   1 F= -.10943907E+04 E0= -.10942967E+04  d E =-.187968E+00

The lowest states of the two searches for GeRh6Au2, in the potential:
group  atoms  Å³/atom  meV/atom
P1        18    14.53       0.0
C2/m      18    14.47       4.5
P1        18    14.49       5.2
C2/m       9    14.42       7.9
P-1       18    14.51       8.2
Cmm2      18    14.46      11.0
Cm        18    14.51      12.4
Cm        18    14.48      13.1
Pm        18    14.46      15.7
Cm        18    14.48      16.5
Pm        18    14.51      16.6
Cm        18    14.55      17.1

The lowest of them:
P1; a 4.645, b 4.646, c 12.913, α 79.7, β 86.9, γ 72.6
Ge 0.732 0.154 0.726
Ge 0.730 0.277 0.486
Rh 0.260 0.845 0.288
Rh 0.270 0.730 0.499
Rh 0.763 0.589 0.815
Rh 0.253 0.079 0.815
Rh 0.257 0.399 0.183
Rh 0.759 0.901 0.183
Rh 0.756 0.352 0.283
Rh 0.268 0.627 0.709
Rh 0.737 0.787 0.605
Rh 0.160 0.210 0.604
Rh 0.251 0.292 0.393
Rh 0.760 0.802 0.393
Au 0.757 0.021 0.943
Au 0.259 0.522 0.935
Au 0.758 0.461 0.062
Au 0.258 0.959 0.063
Ge has 9 neighbours at 2.50–2.97 Å; Rh has 11 or 12 neighbours at 2.50–3.16 Å; Au has 12 neighbours at 2.74–3.16 Å.

The lowest states of the two searches for GeRh7Au3, in the potential:
group  atoms  Å³/atom  meV/atom
Cm        22    14.65       0.0
P21/m     22    14.63       3.0
C2/m      22    14.65       3.7
Cm        11    14.60       4.3
P-1       22    14.60       4.9
Cm        22    14.61       5.1
Pm        22    14.73      11.0
Pm        22    14.72      13.2
Pm        22    14.68      13.4
Cm        22    14.61      14.0
Amm2      11    14.74      15.9
Pm        22    14.62      17.8

The lowest of them:
Cm; a 19.313, b 3.895, c 8.794, α 90.0, β 103.1, γ 90.0
Ge 2a 0.644 0.500 0.933
Ge 2a 0.586 0.000 0.159
Rh 2a 0.505 0.000 0.512
Rh 2a 0.563 0.000 0.843
Rh 2a 0.596 0.500 0.639
Rh 2a 0.687 0.000 0.755
Rh 2a 0.707 0.000 0.074
Rh 2a 0.770 0.500 0.893
Rh 2a 0.959 0.500 0.192
Rh 2a 0.519 0.500 0.026
Rh 2a 0.541 0.500 0.338
Rh 2a 0.633 0.000 0.453
Rh 2a 0.669 0.500 0.266
Rh 2a 0.726 0.500 0.582
Rh 2a 0.762 0.000 0.403
Rh 2a 0.816 0.000 0.723
Au 2a 0.807 0.500 0.216
Au 2a 0.863 0.000 0.043
Au 2a 0.905 0.000 0.366
Au 2a 0.862 0.500 0.546
Au 2a 0.916 0.500 0.874
Au 2a 0.963 0.000 0.697
Ge has 10 neighbours at 2.48–2.86 Å; Rh has 12 or 13 neighbours at 2.48–3.18 Å; Au has 12 neighbours at 2.69–3.09 Å.

The lowest states of the two searches for GeRh5Au2, in the potential:
group  atoms  Å³/atom  meV/atom
Cm        24    14.53       0.0
Cm        24    14.53       0.2
Cm        24    14.53       2.0
Pm        16    14.60       2.8
Cm        24    14.53       3.3
Cm        24    14.53       3.9
Pm        16    14.55       5.0
Cm        16    14.55       6.9
Pm        16    14.56       8.4
Pm        16    14.56       8.8
Pm        16    14.56       9.0
Cm        16    14.56       9.1

The lowest of them:
Cm; a 26.840, b 2.811, c 9.286, α 90.0, β 95.4, γ 90.0
Ge 2a 0.041 0.000 0.447
Ge 2a 0.132 0.000 0.685
Ge 2a 0.222 0.000 0.926
Rh 2a 0.464 0.000 0.502
Rh 2a 0.462 0.500 0.255
Rh 2a 0.046 0.500 0.222
Rh 2a 0.055 0.500 0.681
Rh 2a 0.121 0.500 0.458
Rh 2a 0.142 0.500 0.912
Rh 2a 0.208 0.500 0.688
Rh 2a 0.218 0.500 0.151
Rh 2a 0.296 0.500 0.877
Rh 2a 0.299 0.500 0.361
Rh 2a 0.302 0.000 0.123
Rh 2a 0.382 0.500 0.555
Rh 2a 0.381 0.000 0.315
Rh 2a 0.383 0.500 0.067
Rh 2a 0.466 0.000 0.017
Au 2a 0.053 0.000 0.958
Au 2a 0.132 0.000 0.185
Au 2a 0.211 0.000 0.415
Au 2a 0.295 0.000 0.618
Au 2a 0.382 0.000 0.812
Au 2a 0.470 0.500 0.758
Ge has 8 or 9 neighbours at 2.48–2.69 Å; Rh has 12 or 13 neighbours at 2.48–3.02 Å; Au has 12 neighbours at 2.75–2.94 Å.

The lowest states of the two searches for GeRh7Au2, in the potential:
group  atoms  Å³/atom  meV/atom
Aea2      40    14.39       0.0
I4cm      40    14.39       0.1
I4mm      20    14.35       6.2
P1        40    14.35      10.0
P1        40    14.39      10.4
P1        40    14.40      12.0
I4cm      40    14.39      12.5
Pmma      20    14.35      12.6
I4mm      20    14.36      14.4
Pm        40    14.37      15.2
Pmm2      20    14.36      16.2
Pm        40    14.37      18.0

The lowest of them:
Aea2; a 5.436, b 5.436, c 38.966, α 90.0, β 90.0, γ 90.0
Ge 4a 0.000 0.000 0.145
Ge 4a 0.000 0.000 0.249
Rh 4a 0.000 0.500 0.052
Rh 4a 0.000 0.500 0.149
Rh 4a 0.000 0.500 0.244
Rh 4a 0.000 0.500 0.456
Rh 8b 0.750 0.250 0.003
Rh 8b 0.749 0.251 0.100
Rh 8b 0.817 0.183 0.197
Rh 8b 0.748 0.252 0.292
Rh 4a 0.000 0.000 0.051
Rh 4a 0.000 0.000 0.456
Au 4a 0.000 0.500 0.346
Au 8b 0.750 0.250 0.403
Au 4a 0.000 0.000 0.346
Ge has 10 neighbours at 2.47–2.72 Å; Rh has 11 or 12 neighbours at 2.47–2.84 Å; Au has 12 neighbours at 2.72–2.93 Å.

The lowest states of the two searches for GeRh3Au, in the potential:
group  atoms  Å³/atom  meV/atom
Pm        20    14.43       0.0
Cm        30    14.39       5.0
P-1       20    14.39       6.6
P-1       20    14.39       7.2
Cm        10    14.40       7.3
Cm        10    14.40       7.3
Pm        20    14.41      10.4
P21/m     20    14.42      10.5
P1        20    14.40      10.8
P1        20    14.40      11.6
Pm        20    14.42      15.7
Cm        30    14.39      16.2

The lowest of them:
Pm; a 5.370, b 4.098, c 13.176, α 90.0, β 95.7, γ 90.0
Ge 1b 0.991 0.500 0.854
Ge 1b 0.460 0.500 0.656
Ge 1a 0.921 0.000 0.150
Ge 1b 0.496 0.500 0.039
Rh 1a 0.706 0.000 0.974
Rh 1b 0.728 0.500 0.220
Rh 1a 0.786 0.000 0.776
Rh 1a 0.282 0.000 0.735
Rh 1a 0.601 0.000 0.574
Rh 1b 0.029 0.500 0.050
Rh 1b 0.316 0.500 0.463
Rh 1a 0.199 0.000 0.929
Rh 1a 0.009 0.000 0.337
Rh 1b 0.500 0.500 0.852
Rh 1b 0.947 0.500 0.662
Rh 1a 0.393 0.000 0.133
Au 1a 0.518 0.000 0.352
Au 1b 0.806 0.500 0.444
Au 1a 0.086 0.000 0.543
Au 1b 0.239 0.500 0.253
Ge has 8 or 10 neighbours at 2.46–2.90 Å; Rh has 11 to 13 neighbours at 2.46–3.02 Å; Au has 10 or 12 neighbours at 2.64–2.98 Å.

The lowest states of the two searches for GeRh4Au2, in the potential:
group  atoms  Å³/atom  meV/atom
Pm        28    14.70       0.0
Pm        28    14.74       4.0
Pm        28    14.74       4.4
Pm        28    14.73       4.9
Pm        28    14.74       7.8
Pm        28    14.75       8.4
P1        28    14.68      13.2
Cm        14    14.73      13.4
Pm        28    14.71      17.2
Cm        14    14.72      17.8
P1        28    14.69      18.4
P-1       28    14.70      18.4

The lowest of them:
Pm; a 5.488, b 3.952, c 19.158, α 90.0, β 97.8, γ 90.0
Ge 1b 0.521 0.500 0.375
Ge 1a 0.961 0.000 0.455
Ge 1a 0.335 0.000 0.174
Ge 1b 0.961 0.500 0.257
Rh 1b 0.570 0.500 0.107
Rh 1a 0.779 0.000 0.044
Rh 1a 0.223 0.000 0.298
Rh 1a 0.145 0.000 0.753
Rh 1b 0.503 0.500 0.243
Rh 1a 0.656 0.000 0.756
Rh 1b 0.071 0.500 0.127
Rh 1a 0.719 0.000 0.899
Rh 1b 0.072 0.500 0.387
Rh 1b 0.778 0.500 0.505
Rh 1a 0.434 0.000 0.442
Rh 1b 0.510 0.500 0.972
Rh 1a 0.288 0.000 0.046
Rh 1b 0.926 0.500 0.824
Rh 1a 0.812 0.000 0.187
Rh 1a 0.738 0.000 0.331
Au 1a 0.582 0.000 0.597
Au 1a 0.217 0.000 0.899
Au 1b 0.003 0.500 0.975
Au 1b 0.292 0.500 0.529
Au 1b 0.862 0.500 0.678
Au 1b 0.433 0.500 0.825
Au 1a 0.070 0.000 0.600
Au 1b 0.365 0.500 0.679
Ge has 8 to 10 neighbours at 2.43–2.91 Å; Rh has 12 or 13 neighbours at 2.43–3.03 Å; Au has 12 neighbours at 2.67–3.28 Å.
